# Charges and bonding: Na8Li7Ga7Cu8Br30, polymorph F1

Calculated with VASP (r²SCAN+rVV10, r²SCAN and HSE06).

The nominal charges in Na8Li7Ga7Cu8Br30 are Na +1, Li +1, Ga +1, Cu +1 and Br -1.

Charges and bonding of Na8Li7Ga7Cu8Br30 in polymorph F1
Structure: F1-1 (P1), 60 atoms, standing for 72% of the weight at 300 K
That share includes any other orderings that were assigned to it
Method: Bader basins of the density in r²SCAN with rVV10, by critic2

Bader charges (e) and basin volumes (Å³), as each element's mean (± is the change with lighter settings and to HSE06, and at least 0.01)
Na: +0.87 ± 0.01, nominal charge +1, volume 9.6, sites from +0.86 to +0.88
Li: +0.91 ± 0.01, nominal charge +1, volume 4.0
Ga: +0.69 ± 0.04, nominal charge +1, volume 21.4, sites from +0.60 to +0.79
Cu: +0.42 ± 0.02, nominal charge +1, volume 15.8, sites from +0.07 to +0.53
Br: -0.72 ± 0.01, nominal charge -1, volume 36.4, sites from -0.89 to -0.52
Nominal charges are assumed with the formula, for every polymorph alike, and need not be this structure's oxidation states

Hirshfeld charges (e), as each element's mean
Na +0.17, Li +0.11, Ga +0.19, Cu +0.12, Br -0.15

Least density on the line between neighbours (e/Å³), as a mean, with their mean distance and the ELF there
Cu–Br: 0.38 at 2.47 Å, ELF 0.22
Ga–Cu: 0.37 at 2.44 Å, ELF 0.38
Cu–Cu: 0.36 at 2.37 Å, ELF 0.27
Ga–Br: 0.23 at 2.86 Å, ELF 0.25
Li–Br: 0.08 at 2.67 Å, ELF 0.02
Na–Br: 0.08 at 2.95 Å, ELF 0.02
Li–Cu: 0.05 at 2.90 Å, ELF 0.01
Na–Cu: 0.04 at 3.46 Å, ELF 0.02

Range of the smooth density's electrostatic energy at the nuclei, among each element's sites (eV; not core levels: no exchange, correlation or one-centre terms)
Na 0.48, Li 0.39, Ga 0.33, Cu 1.29, Br 0.67

Wall time and hardware
Rough PBE steps, only to start the orbitals (for the charges), in VASP at 600 eV, 60 atoms of F1-1 (P1), 8 k-points, 288 bands: 855 s on 16 CPU cores (AMD EPYC)
r²SCAN+rVV10, self-consistent (for the charges), in VASP at 600 eV, 60 atoms of F1-1 (P1), 8 k-points, 288 bands: 2705 s on 16 CPU cores (AMD EPYC)
r²SCAN+rVV10, ELF of converged orbitals (for the charges), in VASP at 600 eV, 60 atoms of F1-1 (P1), 8 k-points, 288 bands: 37 s on 16 CPU cores (AMD EPYC)
Rough PBE steps, only to start the orbitals (for the charges' error bars; the 3 starts that it took to settle the electrons), in VASP at 500 eV, 60 atoms of F1-1 (P1), 1 k-point, 288 bands: 365 s on 16 CPU cores (AMD EPYC)
r²SCAN, self-consistent (for the charges' error bars; the 4 passes that it took to settle the electrons), in VASP at 500 eV, 60 atoms of F1-1 (P1), 1 k-point, 288 bands: 1408 s on 16 CPU cores (AMD EPYC)
HSE06, self-consistent from converged r²SCAN orbitals (for the charges' error bars), in VASP at 500 eV, 60 atoms of F1-1 (P1), 1 k-point, 256 bands: 653 s on 16 CPU cores (AMD EPYC)
Bader basins in critic2, 60 atoms of F1-1 (P1), grid 180×216×240: 49.9 s with 16 CPU threads (AMD EPYC)
Hirshfeld charges in critic2, 60 atoms of F1-1 (P1), grid 180×216×240: 90.9 s with 16 CPU threads (AMD EPYC)
